# Excerpts of the DFT runs: Na4Tl2Zn12Ag3Hg3Au36

Calculated with VASP (r²SCAN+rVV10).

The nominal charges in Na4Tl2Zn12Ag3Hg3Au36 are Na +1, Tl +1, Zn +2, Ag +1, Hg +1 and Au -1.

VASP, the last line of OSZICAR for every state that had DFT:
polymorph F1, state F1-1, 60 atoms: 1 F= -.22112923E+04 E0= -.22112551E+04  d E =-.743546E-01
    E0 / atoms = -2211.25510 / 60 = -36.85425 eV
polymorph F2, state F2-1, 60 atoms: 1 F= -.22111620E+04 E0= -.22111252E+04  d E =-.736802E-01
    E0 / atoms = -2211.12520 / 60 = -36.85209 eV
polymorph F3, state F3-1, 60 atoms: 1 F= -.22111320E+04 E0= -.22110963E+04  d E =-.712744E-01
    E0 / atoms = -2211.09630 / 60 = -36.85160 eV
polymorph F2, state F2-166, 60 atoms: 1 F= -.22110578E+04 E0= -.22110199E+04  d E =-.758987E-01
    E0 / atoms = -2211.01990 / 60 = -36.85033 eV
polymorph F3, state F3-106, 60 atoms: 1 F= -.22109554E+04 E0= -.22109214E+04  d E =-.679391E-01
    E0 / atoms = -2210.92140 / 60 = -36.84869 eV
polymorph F1, state F1-554, 60 atoms: 1 F= -.22109530E+04 E0= -.22109154E+04  d E =-.751032E-01
    E0 / atoms = -2210.91540 / 60 = -36.84859 eV
polymorph S1779, state S1779, 60 atoms: 1 F= -.22108823E+04 E0= -.22108402E+04  d E =-.841209E-01
    E0 / atoms = -2210.84020 / 60 = -36.84734 eV
polymorph F3, state F3-298, 60 atoms: 1 F= -.22107904E+04 E0= -.22107537E+04  d E =-.733088E-01
    E0 / atoms = -2210.75370 / 60 = -36.84590 eV
polymorph S1862, state S1862, 60 atoms: 1 F= -.22107505E+04 E0= -.22107119E+04  d E =-.772175E-01
    E0 / atoms = -2210.71190 / 60 = -36.84520 eV
polymorph F2, state F2-435, 60 atoms: 1 F= -.22107425E+04 E0= -.22107021E+04  d E =-.808048E-01
    E0 / atoms = -2210.70210 / 60 = -36.84504 eV
polymorph F1, state F1-1029, 60 atoms: 1 F= -.22107130E+04 E0= -.22106761E+04  d E =-.737917E-01
    E0 / atoms = -2210.67610 / 60 = -36.84460 eV
polymorph S1866, state S1866, 60 atoms: 1 F= -.22107103E+04 E0= -.22106714E+04  d E =-.777181E-01
    E0 / atoms = -2210.67140 / 60 = -36.84452 eV
polymorph F3, state F3-459, 60 atoms: 1 F= -.22106193E+04 E0= -.22105818E+04  d E =-.751030E-01
    E0 / atoms = -2210.58180 / 60 = -36.84303 eV
polymorph S1931, state S1931, 60 atoms: 1 F= -.22105722E+04 E0= -.22105358E+04  d E =-.729264E-01
    E0 / atoms = -2210.53580 / 60 = -36.84226 eV
polymorph F3, state F3-546, 60 atoms: 1 F= -.22105027E+04 E0= -.22104642E+04  d E =-.769801E-01
    E0 / atoms = -2210.46420 / 60 = -36.84107 eV
polymorph F1, state F1-1230, 60 atoms: 1 F= -.22104445E+04 E0= -.22104050E+04  d E =-.790862E-01
    E0 / atoms = -2210.40500 / 60 = -36.84008 eV
polymorph F2, state F2-702, 60 atoms: 1 F= -.22103449E+04 E0= -.22103081E+04  d E =-.735373E-01
    E0 / atoms = -2210.30810 / 60 = -36.83847 eV
polymorph S1889, state S1879, 60 atoms: 1 F= -.22103467E+04 E0= -.22103050E+04  d E =-.834550E-01
    E0 / atoms = -2210.30500 / 60 = -36.83842 eV
polymorph S1972, state S1972, 60 atoms: 1 F= -.22103305E+04 E0= -.22102878E+04  d E =-.854019E-01
    E0 / atoms = -2210.28780 / 60 = -36.83813 eV
polymorph S1889, state S1889, 60 atoms: 1 F= -.22103105E+04 E0= -.22102694E+04  d E =-.822392E-01
    E0 / atoms = -2210.26940 / 60 = -36.83782 eV
polymorph F3, state F3-627, 60 atoms: 1 F= -.22101624E+04 E0= -.22101239E+04  d E =-.770213E-01
    E0 / atoms = -2210.12390 / 60 = -36.83540 eV
polymorph F2, state F2-915, 60 atoms: 1 F= -.22096759E+04 E0= -.22096434E+04  d E =-.651473E-01
    E0 / atoms = -2209.64340 / 60 = -36.82739 eV
polymorph F1, state F1-SQS, 60 atoms: 1 F= -.22088676E+04 E0= -.22088273E+04  d E =-.806425E-01
    E0 / atoms = -2208.82730 / 60 = -36.81379 eV
The same for the competing phases that are in no reaction up to 1200 K:
Au, 1 atom: 1 F= -.49427329E+02 E0= -.49426746E+02  d E =-.116590E-02
    E0 / atoms = -49.42675 / 1 = -49.42675 eV
AgAu3, 4 atoms: 1 F= -.16728366E+03 E0= -.16728143E+03  d E =-.446480E-02
    E0 / atoms = -167.28143 / 4 = -41.82036 eV
Na3AgAu8, 12 atoms: 1 F= -.42710705E+03 E0= -.42709969E+03  d E =-.147178E-01
    E0 / atoms = -427.09969 / 12 = -35.59164 eV
Zn (a lone atom), 1 atom: 1 F= -.68214207E+01 E0= -.68214207E+01  d E =-.700924E-14
    E0 / atoms = -6.82142 / 1 = -6.82142 eV

VASP's OSZICAR for state F1-1:
       N       E                     dE             d eps       ncg     rms          rms(c)
DAV:   1    -0.221243884092E+04   -0.22124E+04   -0.27718E+01 50048   0.382E+01    0.211E+01
DAV:   2    -0.221124527832E+04    0.11936E+01   -0.60579E+00 49800   0.290E+01    0.156E+01
DAV:   3    -0.221128595402E+04   -0.40676E-01   -0.11892E+00 52784   0.893E+00    0.858E+00
DAV:   4    -0.221129226894E+04   -0.63149E-02   -0.27407E-01 48432   0.707E+00    0.135E+00
DAV:   5    -0.221128993291E+04    0.23360E-02   -0.78070E-02 45856   0.477E+00    0.487E-01
DAV:   6    -0.221129160695E+04   -0.16740E-02   -0.27373E-02 53192   0.142E+00    0.346E-01
DAV:   7    -0.221129246091E+04   -0.85396E-03   -0.97682E-03 45616   0.940E-01    0.202E-01
DAV:   8    -0.221129227612E+04    0.18479E-03   -0.39975E-03 36200   0.107E+00    0.823E-02
DAV:   9    -0.221129235619E+04   -0.80062E-04   -0.15727E-03 33464   0.260E-01    0.454E-02
DAV:  10    -0.221129231193E+04    0.44262E-04   -0.75119E-05 22536   0.972E-02    0.181E-02
DAV:  11    -0.221129227772E+04    0.34208E-04   -0.27774E-05 19216   0.532E-02    0.794E-03
DAV:  12    -0.221129227453E+04    0.31902E-05   -0.55225E-05 21208   0.347E-02
   1 F= -.22112923E+04 E0= -.22112551E+04  d E =-.743546E-01

VASP's OUTCAR for state F1-1, positions and forces, with the atoms in the order Na Na Na Na Zn Zn Zn Zn Zn Zn Zn Zn Zn Zn Zn Zn Ag Ag Ag Au Au Au Au Au Au Au Au Au Au Au Au Au Au Au Au Au Au Au Au Au Au Au Au Au Au Au Au Au Au Au Au Au Au Au Au Hg Hg Hg Tl Tl:
 POSITION                                       TOTAL-FORCE (eV/Angst)
 -----------------------------------------------------------------------------------
      3.87347      1.83620      0.17831         0.005540     -0.000864     -0.004314
      5.03585      2.00140      6.63440        -0.002416      0.006892      0.002629
     11.15154      5.32645      3.31580         0.005232      0.004051      0.005017
     10.42179      9.19454     10.04388        -0.002513      0.000980      0.001823
      9.84293      4.38207      8.81060         0.000796     -0.019671      0.019741
     13.38203     10.58448      8.25987        -0.015632      0.005753     -0.014717
      8.82149      2.09557      0.28909        -0.000140     -0.017497      0.007637
      9.78045      1.76802      6.50884        -0.023255      0.025838      0.008979
      6.29478      7.63193      5.43118         0.001197     -0.003158     -0.008118
      8.02467      3.47094      4.84314         0.019810     -0.006037     -0.008531
      8.05144      5.97620      7.10467         0.026067      0.001646      0.029067
      6.25814      5.09232      3.11640        -0.018691      0.022448     -0.031994
      0.96601      0.48396      1.98536         0.003968     -0.018717      0.027374
      4.47556      6.70319      1.45570        -0.005057     -0.001602     -0.013173
      4.51366      9.25577      3.70755        -0.004107     -0.016360      0.003208
      5.51881      8.91575      9.93844        -0.004668      0.016092      0.008570
      3.09196      5.78205      6.95027         0.018100     -0.004367      0.000808
     11.04298      7.38854      5.27017         0.004401     -0.002203     -0.000356
      9.28071      8.96791      3.59926         0.008631      0.010651      0.003868
      6.42463      2.96409      1.05583        -0.077028      0.031265     -0.045535
      2.51282      0.87528      5.76627         0.023518      0.008192      0.046704
     10.42205      2.59357      4.09959         0.018678     -0.040943     -0.036501
      8.22279      1.30249      2.77237        -0.008806     -0.008180     -0.012460
      9.45961      1.59733      9.18428        -0.007481      0.035197      0.008713
     11.87084      2.90524      7.81728         0.003778     -0.007956     -0.009733
      5.72091      2.56899      3.86193         0.032383     -0.027937      0.024085
      3.20867      1.40717      3.02360        -0.046214      0.050493     -0.034032
      7.74588      3.23445      7.48411        -0.015016     -0.009479     -0.012120
      4.02639      1.25617      9.52286         0.024532     -0.022501      0.033676
      3.94624      4.16426      2.16159         0.002416     -0.051565      0.024477
      6.84261     10.14514      4.71324         0.003748      0.022673     -0.009556
      5.62114      6.83220      7.85640         0.001049      0.011085     -0.017298
      8.64406      4.20015      2.37569         0.049231      0.012726      0.043945
      6.88184      5.88844      0.64320        -0.003873     -0.060474     -0.010196
      7.45671      5.19869      9.59898        -0.001005      0.021712      0.003693
      5.92886      4.87673      5.76329         0.013660      0.018629      0.007858
      8.43260      6.21103      4.45161         0.034968      0.026356     -0.030966
      2.18231      5.78964      0.49534         0.024656     -0.011896      0.009916
     12.12173      5.30521      9.79304        -0.036590      0.008403     -0.031132
      4.13080      6.49973      4.12580        -0.043036      0.005523     -0.000993
     10.19132      4.61251      6.13378        -0.002487      0.021761      0.012790
     12.85745      8.05738      8.97266         0.018964     -0.049769      0.004914
      1.44431      3.03065      1.32832         0.005626      0.035359      0.007618
     11.75278     10.06752      4.45690        -0.009665      0.018327     -0.037025
      7.91043      8.06448      9.13145         0.035394     -0.024484      0.014921
      6.12300      9.70873      7.45963         0.023142     -0.033972     -0.009202
      3.85068      8.44478      6.17600        -0.035432      0.006839     -0.000497
      2.34296      8.07843      2.44542         0.016031      0.012457      0.016034
      4.80272      9.40029      1.03407         0.005780      0.027315     -0.000341
     11.08785      9.67830      7.25386         0.036953     -0.038516      0.026840
      8.63671      8.49810      6.34376        -0.041392      0.012365     -0.016933
     10.33231      9.74154      0.70754        -0.034705      0.028000     -0.032092
      6.60435      7.79196      2.77838        -0.015779     -0.017600      0.033393
      7.47179      0.90486      5.51465         0.018606     -0.026113      0.035519
     10.38287      6.91315      8.05261        -0.021188      0.029345     -0.030048
      3.27308      3.72812      5.03244        -0.022784     -0.001324      0.000219
      9.38479      6.98155      1.61863        -0.012801     -0.027382     -0.003875
      8.63745     10.83410      8.36299         0.041657      0.001318      0.020190
      5.66256      0.19388      1.87841         0.016510     -0.019685     -0.013543
      4.88950      4.07904      8.65609        -0.033265      0.030559     -0.018945
 -----------------------------------------------------------------------------------
    total drift:                               -0.003851      0.009418      0.003181
